# Powder patterns and thermal motion: Li4Fe2SnBr14, polymorph F2

DFT here is VASP in r²SCAN+rVV10.

The nominal charges in Li4Fe2SnBr14 are Li +1, Fe +3, Sn +4 and Br -1.

Conventional cell of polymorph F2 at 300 K, from DFT's static cell and the learned potential's expansion by zero-point and thermal motion together
Polymorph F2's values are those of ordering F2-1 (P-1, 42 atoms) alone. It stands for 100% of the weight at 300 K, which is its own and that of any other orderings that weren't calculated and are assigned to it. It is periodic, so disorder among the sites isn't included.
| Space group | a (Å) | b | c | α (°) | β | γ |
| --- | --- | --- | --- | --- | --- | --- |
| P-1 | 6.587 | 12.770 | 13.886 | 96.9 | 103.7 | 94.9 |

Its highest X-ray peaks from 2θ = 3.1° to 70°, simulated for a wavelength of 1.5406 Å and lines 0.12° wide, each given by the reflection that adds the most at its top, and how far the learned potential's own cell would shift that
| h k l | d (Å) | 2θ (°) | Peak's height (highest = 100) | Shift in 2θ (°) |
| --- | --- | --- | --- | --- |
| 0 2 0 | 6.293 | 14.06 | 77 | 0.12 |
| 0 4 0 | 3.147 | 28.34 | 86 | 0.26 |
| −1 2 4 | 2.837 | 31.51 | 99 | 0.24 |
| 1 −3 3 | 2.825 | 31.64 | 100 | 0.19 |
| 2 2 −1 | 2.811 | 31.81 | 96 | 0.22 |
| 3 −1 2 | 1.908 | 47.63 | 77 | 0.31 |

Mean square displacements in F2 at 300 K, in the learned potential (Å²)
| Li | Fe | Br | Sn |
| --- | --- | --- | --- |
| 0.0343 | 0.0175 | 0.0186 | 0.0141 |

Limits and warnings
Texture, absorption, anomalous scattering and diffuse scattering are left out.
Each ordering is periodic, so lines that come only from its order would be weaker, broader or absent in a disordered sample.
The neutron pattern is the nuclei's alone, with no magnetic lines.
In F2 46% of the rms force at 600 K isn't harmonic, so its values at that temperature and above are rough.
For Li in F2 53% of the rms force isn't harmonic at 300 K, so that element's motion is rough from there.
No separate long-range electric term is added to the phonons, so the splitting of longitudinal from transverse optical modes is missing at Γ and rough near it.
Fluorescence from Fe would raise the background at this wavelength (copper Kα₁).
